# The study of a defect for O1: Sr4Cu8Si5Se3O24

Its self-consistent runs, the preliminary ones and those for corrections included. Energies and band edges depend on the cutoff and k-points, and different programs and functionals share no zero. A gap that is reported also takes in k-points off these meshes
| Program | Functional | Cutoff (eV) | Cell | Å³/atom | k-points | Energy (eV) | Band edges on its mesh (eV) | Pressure (GPa) | Largest force (eV/Å) |
| --- | --- | --- | --- | --- | --- | --- | --- | --- | --- |
| Our DFT code | r2scan+rvv10 | 500 | Sr4Cu8Si5Se3O24 | 14.036 | 10 | −100541.24496 | 7.6722 9.7908 | −0.262 | 0.1417 |
| Our DFT code | r2scan+rvv10 | 500 | Sr4Cu8Si5Se3O24 | 14.017 | 10 | −100541.24727 | 7.6903 9.8213 | 0.000 | 0.0100 |
| Our DFT code | r2scan+rvv10 | 500 | Sr4Cu8Si5Se3O24 | 14.017 | 38 | −100541.24736 | 7.7003 9.8213 | 0.000 | 0.0100 |
| Our DFT code | r2scan (the frozen core as stored) | 500 | Sr4Cu8Si5Se3O24 | 14.017 | 10 | −100568.82498 | 7.7162 9.8670 | 0.923 | 0.0871 |
| Our DFT code | r2scan (the frozen core as stored) | 500 | Sr4Cu8Si5Se3O24 | 14.017 | 38 | −100568.82507 | 7.7262 9.8670 | 0.923 | 0.0871 |
| Our DFT code | r2scan (the frozen core as stored) | 500 | Sr4Cu8Si5Se3O24 | 14.017 | 38 | −100568.82507 | 7.7262 9.8670 |  |  |
| Our DFT code | hse06 (the frozen core as stored) | 500 | Sr4Cu8Si5Se3O24 | 14.017 | 6 | −100407.72363 | 6.8429 10.2574 |  |  |
| Our DFT code | r2scan (the frozen core as stored) | 500 | Sr4Cu8Si5Se3O24 | 14.017 | 22 | −100568.82508 | 7.7292 9.8655 | 0.923 | 0.0871 |
| VASP | r2scan | 420 | Sr4Cu8Si5Se3O24 | 14.017 | 22 | −463.01243 |  | −0.466 | 0.2403 |
| VASP | r2scan+rvv10 | 420 | Sr4Cu8Si5Se3O24 | 14.017 | 22 | −453.97274 |  | −1.415 | 0.3239 |
| Our DFT code | r2scan | 500 | Sr4Cu8Si5Se3O24 | 14.017 | 10 | −100568.79366 | 7.7188 9.8705 | 1.027 | 0.0772 |
| Our DFT code | r2scan | 500 | Sr4Cu8Si5Se3O24 | 14.017 | 38 | −100568.79375 | 7.7289 9.8705 | 1.027 | 0.0772 |
| Our DFT code | r2scan | 500 | Sr4Cu8Si5Se3O24 | 14.017 | 10 | −100568.79366 | 7.7188 9.8705 |  |  |
| Our DFT code | r2scan | 500 | Sr4Cu8Si5Se3O24 | 14.017 | 14 | −100568.79379 | 7.7319 9.8871 |  |  |
| VASP | r2scan+rvv10 | 420 | Cu1 | 11.438 | 145 | −10.53634 |  | −1.909 | 0.0000 |
| VASP | r2scan+rvv10 | 420 | Se3 | 29.201 | 38 | −42.45748 |  | −0.683 | 0.0595 |
| VASP | r2scan+rvv10 | 420 | Si2 | 20.168 | 22 | −17.40455 |  | −0.678 | 0.0000 |
| VASP | r2scan+rvv10 | 420 | Sr1 | 56.701 | 45 | −14.82894 |  | −0.125 | 0.0000 |
| Our DFT code | r2scan+rvv10 (spin) | 500 | Cu2O2 | 10.677 | 57 | −14394.76346 |  | −0.861 | 0.0010 |
| Our DFT code | r2scan+rvv10 (spin) | 500 | Cu2O2 | 10.639 | 113 | −14394.76567 |  | 0.013 | 0.0058 |
| Our DFT code | r2scan+rvv10 | 420 | Cu2O2 | 10.639 | 116 | −14394.61875 |  | −0.838 | 0.0085 |
| Our DFT code | r2scan+rvv10 (spin) | 420 | Cu2O2 | 10.639 | 116 | −14394.74760 |  | −0.038 | 0.0060 |
| Our DFT code | r2scan+rvv10 (spin) | 420 | Cu2O2 | 10.639 | 197 | −14394.79560 |  | −0.301 | 0.0039 |
| Our DFT code | r2scan+rvv10 (spin) | 420 | Cu4O4 | 10.639 | 63 | −28789.59860 | 11.5809 11.6480 | −0.049 | 0.0031 |
| Our DFT code | r2scan+rvv10 (spin) | 420 | Cu2O2 | 10.639 | 116 | −14394.74801 |  | 0.006 | 0.0059 |
| Our DFT code | r2scan+rvv10 (spin) | 420 | Cu4O4 | 10.639 | 63 | −28789.58501 | 11.6084 11.6329 | −0.007 | 0.0051 |
| Our DFT code | r2scan+rvv10 (spin) | 420 | Cu4O4 | 10.639 | 126 | −28789.64014 | 11.3686 11.5744 | −0.217 | 0.1967 |
| Our DFT code | r2scan+rvv10 (spin) | 420 | Cu2O2 | 10.639 | 141 | −14394.74738 |  | 0.007 | 0.0058 |
| Our DFT code | r2scan+rvv10 (spin) | 420 | Cu8O8 | 10.639 | 39 | −57579.21928 | 11.3600 11.5350 | −0.270 | 0.0107 |
| Our DFT code | r2scan+rvv10 (spin) | 420 | Cu4O4 | 10.639 | 58 | −28789.65001 | 11.1925 11.5934 | −0.168 | 0.0147 |
| Our DFT code | r2scan+rvv10 (spin) | 500 | Cu4O4 | 10.548 | 58 | −28789.72328 | 11.4912 11.7865 | 0.111 | 0.0037 |
| Our DFT code | r2scan+rvv10 (spin) | 500 | Cu4O4 | 10.548 | 58 | −28789.72327 | 11.4913 11.7865 | 0.111 | 0.0039 |
| Our DFT code | r2scan+rvv10 | 500 | Cu2O2 | 10.606 | 113 | −14394.64088 |  | −0.003 | 0.0034 |
| Our DFT code | r2scan+rvv10 (spin) | 500 | Cu4O4 | 10.548 | 232 | −28789.72357 | 11.4911 11.8296 | 0.110 | 0.0035 |
| Our DFT code | r2scan+rvv10 (spin) | 420 | Cu2O2 | 10.570 | 116 | −14394.73988 |  | 0.725 | 0.0159 |
| Our DFT code | r2scan+rvv10 (spin) | 420 | Cu2O2 | 10.570 | 197 | −14394.79372 |  | 0.434 | 0.0055 |
| Our DFT code | r2scan+rvv10 (spin) | 420 | Cu4O4 | 10.570 | 74 | −28789.57680 |  | 0.726 | 0.0077 |
| Our DFT code | r2scan+rvv10 (spin) | 420 | Cu2O2 | 10.570 | 134 | −14394.74014 |  | 0.751 | 0.0156 |
| Our DFT code | r2scan+rvv10 (spin) | 420 | Cu4O4 | 10.570 | 126 | −28789.66872 | 11.4874 11.7596 | 0.426 | 0.1784 |
| Our DFT code | r2scan+rvv10 (spin) | 420 | Cu2O2 | 10.570 | 141 | −14394.73978 |  | 0.771 | 0.0135 |
| Our DFT code | r2scan+rvv10 (spin) | 420 | Cu4O4 | 10.570 | 74 | −28789.58940 | 11.6953 11.7007 | 0.689 | 0.0128 |
| Our DFT code | r2scan+rvv10 (spin) | 500 | Cu6Se4 | 17.336 | 12 | −61690.30681 |  | −1.310 | 0.0198 |
| Our DFT code | r2scan+rvv10 (spin) | 500 | Cu6Se4 | 17.097 | 18 | −61690.32159 |  | −0.109 | 0.0249 |
| Our DFT code | r2scan+rvv10 | 420 | Cu6Se4 | 17.097 | 30 | −61690.27557 |  | −0.209 | 0.0243 |
| Our DFT code | r2scan+rvv10 (spin) | 420 | Cu6Se4 | 17.097 | 30 | −61690.28924 |  | −0.141 | 0.0150 |
| Our DFT code | r2scan+rvv10 (spin) | 500 | Cu6Se4 | 17.097 | 64 | −61690.31606 |  | −0.151 | 0.0134 |
| Our DFT code | r2scan+rvv10 (spin) | 500 | Si3O6 | 12.652 | 19 | −5337.09264 | 2.0017 8.5000 | −0.926 | 0.0252 |
| Our DFT code | r2scan+rvv10 | 500 | Si3O6 | 12.435 | 13 | −5337.10294 | 2.1479 8.7227 | −0.182 | 0.0295 |
| Our DFT code | r2scan+rvv10 | 500 | Si3O6 | 12.435 | 55 | −5337.10295 | 2.1681 8.7227 | −0.182 | 0.0295 |
| Our DFT code | r2scan+rvv10 (spin) | 500 | Sr2Se2O6 | 15.346 | 22 | −21475.77988 | 6.3228 10.6413 | −1.228 | 0.0621 |
| Our DFT code | r2scan+rvv10 | 500 | Sr2Se2O6 | 14.967 | 17 | −21475.79852 | 6.6094 10.9212 | 0.058 | 0.0236 |
| Our DFT code | r2scan+rvv10 | 500 | Sr2Se2O6 | 14.967 | 84 | −21475.79833 | 6.6593 10.9039 | 0.059 | 0.0239 |
| Our DFT code | r2scan+rvv10 (spin) | 500 | Sr6Si6O18 | 14.964 | 9 | −35434.12969 | 4.2821 9.4894 | −1.056 | 0.1409 |
| Our DFT code | r2scan+rvv10 | 500 | Sr6Si6O18 | 14.718 | 6 | −35434.16397 | 4.4312 9.7043 | −0.001 | 0.0087 |
| Our DFT code | r2scan+rvv10 | 500 | Sr6Si6O18 | 14.718 | 30 | −35434.16410 | 4.4535 9.7042 | −0.000 | 0.0088 |

Its other runs
| Program | Run | Functional | Cutoff or basis | Atoms | k-mesh | Charge | Energy (eV) | Levels round the gap (eV) |
| --- | --- | --- | --- | --- | --- | --- | --- | --- |
| VASP | supercell | pbesol | 300 eV | 88 | one point |  | −570.59326 | 3.726 3.728 5.686 5.718 |
| VASP | supercell | pbesol | 300 eV | 87 | one point | -1 | −562.17357 | 3.552 3.594 5.427 5.547 |
| VASP | supercell | pbesol | 300 eV | 87 | one point | -1 | −562.63677 | 3.652 3.690 5.556 5.653 |
| VASP | supercell | pbesol | 300 eV | 87 | one point | -1 | −562.43920 | 3.566 3.600 5.558 5.622 |
| VASP | supercell | pbesol | 300 eV | 87 | one point | -1 | −562.30328 | 3.559 3.746 5.603 5.646 |
| VASP | supercell | pbesol | 300 eV | 87 | one point | -1 | −562.43780 | 3.566 3.603 5.555 5.622 |
| VASP | supercell | pbesol | 300 eV | 87 | one point | -1 | −562.55165 | 3.608 3.651 5.534 5.665 |
| VASP | supercell | pbesol | 300 eV | 87 | one point | +1 | −569.57703 | 3.298 3.312 3.332 5.517 |
| VASP | supercell | pbesol | 300 eV | 87 | one point | +1 | −569.57585 | 3.296 3.309 3.326 5.513 |
| VASP | supercell | pbesol | 300 eV | 87 | one point | +1 | −567.61923 | 3.560 3.686 3.816 4.831 |
| VASP | supercell | pbesol | 300 eV | 87 | one point |  | −566.22385 | 3.384 3.429 5.534 5.627; 3.481 3.502 3.525 5.549 |
| VASP | supercell | pbesol | 300 eV | 87 | one point |  | −566.22384 | 3.387 3.435 5.538 5.623; 3.484 3.507 3.531 5.553 |
| VASP | supercell | r2scan+rvv10 | 420 eV | 88 | one point |  | −907.97032 | 3.468 3.477 5.680 5.706 |
| VASP | supercell | r2scan+rvv10 | 420 eV | 87 | one point | -1 | −893.90202 | 3.388 3.435 5.557 5.601 |
| VASP | supercell | r2scan+rvv10 | 420 eV | 87 | one point | +1 | −900.27987 | 3.005 3.028 3.043 5.519 |
| VASP | supercell | r2scan+rvv10 | 420 eV | 87 | one point |  | −897.25341 | 3.120 3.163 5.533 5.585; 3.259 3.290 3.310 5.559 |
| VASP | supercell distorted for a carrier | pbesol | 300 eV | 87 | one point | -1 | −562.17279 | 3.980 4.606 5.506 5.700 |
| VASP | supercell distorted for a carrier | pbesol | 300 eV | 87 | one point | -1 | −562.20267 | 3.953 4.575 5.503 5.706 |
| VASP | supercell distorted for a carrier | r2scan+rvv10 | 420 eV | 87 | one point | -1 | −893.38049 | 3.736 4.394 5.497 5.662 |
| VASP | supercell | pbesol | 300 eV | 87 | one point | -1 | −562.63776 | 3.647 3.690 5.553 5.644 |
